# The linear electro-optic effect: Ba4SnW3O14, polymorph S1

The nominal charges in Ba4SnW3O14 are Ba +2, Sn +2, W +6 and O -2.

The modes are from r²SCAN+rVV10, and the response to a field from r²SCAN, in our DFT code.

A field changes the inverse of ε∞ by r times the field, which is the linear electro-optic effect. In a field too fast for the crystal to change its shape, r has two parts. The electrons' is −4d/n⁴ along a principal axis, from the second-harmonic tensor d that was calculated with the piezoelectricity. In pm/V, with the light's pairs xx, yy, zz, yz, xz and xy as rows and the field along x, y and z as columns, it is:

```
-1.377   0.000  -0.017
 0.395   0.000  -0.039
 0.296   0.000   0.443
 0.000  -0.038   0.000
-0.042   0.000   0.289
 0.000   0.421   0.000
```

The ions' part comes from modes that both carry a dipole p and have a Raman tensor R. A field E moves the mode by p·E/ω², which changes ε∞ by 4πR/V times that. The dipoles and tensors are those calculated for the infrared and Raman spectra. Each mode gives the following to r₁₁, the largest entry of the whole, and to its own largest entry, in pm/V:

| cm⁻¹ | Symmetry | Size of p (e/√amu) | Size of R (Å²/√amu) | To r₁₁ | Its largest |
| --- | --- | --- | --- | --- | --- |
| 51.7 | A″ | 0.2055 | 0.341 | 0.0000 | 0.9439 |
| 58.0 | A″ | 0.2564 | 0.240 | 0.0000 | 0.5008 |
| 60.9 | A′ | 0.1733 | 0.618 | -1.0386 | 1.0386 |
| 66.5 | A′ | 0.0889 | 0.592 | -0.4069 | 0.4069 |
| 70.7 | A″ | 0.2274 | 0.159 | 0.0000 | 0.1953 |
| 78.4 | A′ | 0.0895 | 0.493 | 0.1116 | 0.2125 |
| 79.8 | A″ | 0.3567 | 0.417 | 0.0000 | 0.7286 |
| 86.1 | A′ | 0.1842 | 0.435 | -0.1762 | 0.5003 |
| 89.3 | A′ | 0.2495 | 0.179 | 0.0008 | 0.2580 |
| 103.1 | A″ | 0.4701 | 0.224 | 0.0000 | 0.3392 |
| 103.3 | A′ | 0.1908 | 0.459 | 0.1725 | 0.2398 |
| 106.2 | A′ | 0.6084 | 0.725 | -1.4967 | 1.4967 |
| 109.1 | A″ | 0.1968 | 0.429 | 0.0000 | 0.2429 |
| 121.5 | A″ | 0.1058 | 0.321 | 0.0000 | 0.0830 |
| 126.2 | A′ | 0.4229 | 0.885 | -0.4844 | 1.0504 |
| 137.5 | A′ | 0.1772 | 1.491 | -0.5477 | 0.5477 |
| 142.0 | A″ | 0.3617 | 0.193 | 0.0000 | 0.0872 |
| 147.7 | A′ | 0.1879 | 0.596 | 0.0010 | 0.2709 |
| 160.0 | A″ | 0.1063 | 0.822 | 0.0000 | 0.1228 |
| 168.3 | A′ | 0.4005 | 0.893 | -0.2101 | 0.6382 |
| 168.7 | A″ | 0.0409 | 0.853 | 0.0000 | 0.0402 |
| 177.6 | A′ | 0.2719 | 0.430 | -0.1761 | 0.1761 |
| 179.7 | A″ | 0.3727 | 0.724 | 0.0000 | 0.2993 |
| 185.7 | A′ | 0.3552 | 1.048 | -0.4490 | 0.4490 |
| 201.3 | A′ | 0.0357 | 0.601 | -0.0068 | 0.0167 |
| 209.7 | A″ | 0.0224 | 0.738 | 0.0000 | 0.0122 |
| 220.9 | A′ | 0.2361 | 1.141 | -0.2049 | 0.2049 |
| 234.4 | A″ | 0.3382 | 0.146 | 0.0000 | 0.0236 |
| 243.1 | A″ | 1.6133 | 0.269 | 0.0000 | 0.2062 |
| 259.3 | A″ | 0.7687 | 1.050 | 0.0000 | 0.3634 |
| 265.5 | A″ | 0.4375 | 1.106 | 0.0000 | 0.1905 |
| 267.8 | A′ | 0.2780 | 0.915 | -0.0080 | 0.1347 |
| 285.8 | A′ | 0.5945 | 2.022 | -0.1326 | 0.4798 |
| 297.5 | A′ | 0.9240 | 1.255 | 0.3573 | 0.3965 |
| 313.1 | A″ | 0.7971 | 0.458 | 0.0000 | 0.1256 |
| 316.4 | A′ | 1.3418 | 2.151 | 0.5457 | 0.8523 |
| 319.8 | A″ | 0.0021 | 1.445 | 0.0000 | 0.0008 |
| 336.4 | A″ | 0.1444 | 2.527 | 0.0000 | 0.1101 |
| 346.4 | A′ | 0.9541 | 0.886 | -0.0642 | 0.1942 |
| 353.0 | A′ | 0.4810 | 1.849 | 0.0635 | 0.2149 |
| 361.4 | A′ | 0.6709 | 2.166 | 0.0027 | 0.3849 |
| 372.8 | A″ | 0.0176 | 2.520 | 0.0000 | 0.0109 |
| 387.3 | A″ | 0.3007 | 1.091 | 0.0000 | 0.0652 |
| 393.1 | A′ | 0.3270 | 2.982 | -0.0568 | 0.2957 |
| 409.3 | A′ | 0.2104 | 2.602 | -0.0401 | 0.1104 |
| 418.8 | A″ | 0.2007 | 0.755 | 0.0000 | 0.0304 |
| 442.3 | A′ | 0.0950 | 2.491 | -0.0497 | 0.0497 |
| 448.1 | A″ | 0.4537 | 2.455 | 0.0000 | 0.1751 |
| 474.2 | A′ | 0.3692 | 2.200 | -0.0008 | 0.1712 |
| 521.3 | A″ | 1.0751 | 1.583 | 0.0000 | 0.2015 |
| 526.6 | A′ | 1.2127 | 2.743 | -0.4103 | 0.4103 |
| 603.4 | A′ | 1.3232 | 4.154 | -0.4961 | 0.4961 |
| 638.6 | A″ | 1.2722 | 2.735 | 0.0000 | 0.3059 |
| 655.6 | A′ | 1.7229 | 3.707 | -0.0755 | 0.6518 |
| 709.5 | A″ | 1.2952 | 2.322 | 0.0000 | 0.2153 |
| 717.0 | A′ | 0.5079 | 4.437 | -0.1056 | 0.1995 |
| 724.6 | A′ | 1.1486 | 5.371 | 0.5908 | 0.5908 |
| 746.2 | A′ | 0.8719 | 4.736 | 0.2812 | 0.2812 |
| 758.6 | A″ | 0.2370 | 2.062 | 0.0000 | 0.0306 |
| 776.9 | A″ | 0.1699 | 1.089 | 0.0000 | 0.0077 |
| 851.6 | A′ | 0.1947 | 14.071 | 0.0044 | 0.1228 |
| 892.1 | A′ | 0.1296 | 2.896 | 0.0033 | 0.0156 |
| 897.6 | A″ | 0.0074 | 1.288 | 0.0000 | 0.0004 |

Together with the electrons' part, the tensor at zero strain is:

```
-5.879   0.000  -1.997
 1.346   0.000  -1.173
 2.579   0.000   2.554
 0.000  -2.601   0.000
-1.004   0.000   0.718
 0.000   1.698   0.000
```

So r₁₁ is -1.377 from the electrons plus -4.502 from the ions, or -5.879 pm/V. The estimate for d gives an error under 0.001, an error of 0.0543 Å² in each atom's Raman slopes 0.033, the tests of the frequencies 0.014 and the error of ε∞ 0.037, which is 0.051 in quadrature. A slow field also strains the crystal, which adds a part that isn't included. The light's frequency is taken as zero.

The error bars are numerical, and rounded up. They leave out the functional's own error, which is usually the larger, and all effects of temperature.
